# A search for the full decomposition for S777: Na2Cu4TeCl8

Its self-consistent runs, the preliminary ones and those for corrections included. Energies and band edges depend on the cutoff and k-points, and different programs and functionals share no zero
| Program | Functional | Cutoff (eV) | Cell | Å³/atom | k-points | Energy (eV) | Pressure (GPa) | Largest force (eV/Å) |
| --- | --- | --- | --- | --- | --- | --- | --- | --- |
| VASP | r2scan+rvv10 (spin) | 500 | Cu1Cl2 | 23.128 | 25 | −24.36504 |  | 0.0871 |
| VASP | r2scan+rvv10 (spin) | 600 | Cu1Cl2 | 21.178 | 25 | −24.38651 | 0.010 | 0.0034 |
| VASP | r2scan+rvv10 (spin) | 600 | Cu1Cl2 | 21.162 | 25 | −24.38641 | 0.023 | 0.0008 |
| VASP | r2scan+rvv10 (spin) | 600 | Cu1Cl2 | 21.162 | 138 | −24.38654 | 0.098 | 0.0012 |
| VASP | r2scan+rvv10 | 500 | Cu1Cl2 | 21.162 | 41 | −24.13623 |  | 0.0245 |
| VASP | r2scan+rvv10 (spin) | 500 | Cu1Cl2 | 21.162 | 41 | −24.38822 |  | 0.0022 |
| VASP | r2scan+rvv10 (spin) | 500 | Cu2Cl4 | 21.162 | 34 | −48.74660 |  | 0.0020 |
| VASP | r2scan+rvv10 (spin) | 500 | Cu2Cl4 | 21.162 | 25 | −48.77504 |  | 0.0049 |
| VASP | r2scan+rvv10 (spin) | 500 | Cu2Cl4 | 21.162 | 32 | −48.78575 |  | 0.0073 |
| VASP | r2scan+rvv10 (spin) | 500 | Cu1Cl2 | 21.162 | 60 | −24.38831 |  | 0.0017 |
| VASP | r2scan+rvv10 (spin) | 500 | Cu2Cl4 | 21.162 | 37 | −48.75330 |  | 0.0093 |
| VASP | r2scan+rvv10 (spin) | 500 | Cu1Cl2 | 21.162 | 46 | −24.38849 |  | 0.0015 |
| VASP | r2scan+rvv10 (spin) | 600 | Cu2Cl4 | 21.162 | 58 | −48.78254 | 0.056 | 0.0100 |
| VASP | r2scan+rvv10 (spin) | 500 | Cl4Cu3 | 20.841 | 8 | −59.62369 |  | 0.0148 |
| VASP | r2scan+rvv10 | 600 | Cl4Cu3 | 20.210 | 12 | −59.58396 | −0.015 | 0.0041 |
| VASP | r2scan+rvv10 (spin) | 500 | Cl4Cu3 | 20.210 | 18 | −59.60930 |  | 0.0197 |
| VASP | r2scan+rvv10 | 500 | Cl4Cu3 | 20.210 | 18 | −59.59861 |  | 0.0186 |
| VASP | r2scan+rvv10 (spin) | 500 | Cl4Cu3 | 20.210 | 18 | −59.60930 |  | 0.0210 |
| VASP | r2scan+rvv10 (spin) | 500 | Cl4Cu3 | 20.210 | 21 | −59.60930 |  | 0.0203 |
| VASP | r2scan+rvv10 (spin) | 600 | Cl4Cu3 | 20.210 | 48 | −59.61347 | 0.206 | 0.0221 |
| VASP | r2scan+rvv10 (spin) | 500 | Na1Cl1 | 21.943 | 10 | −13.30872 |  | 0.0000 |
| VASP | r2scan+rvv10 | 600 | Na1Cl1 | 21.407 | 8 | −13.31157 | 0.001 | 0.0000 |
| VASP | r2scan+rvv10 | 600 | Na1Cl1 | 21.407 | 22 | −13.31333 | 0.087 | 0.0000 |
| VASP | r2scan+rvv10 (spin) | 500 | Cu4Te8Cl4 | 28.560 | 6 | −272.89947 |  | 0.1284 |
| VASP | r2scan+rvv10 | 600 | Cu4Te8Cl4 | 27.335 | 6 | −272.97603 | −0.026 | 0.0181 |
| VASP | r2scan+rvv10 | 600 | Cu4Te8Cl4 | 27.335 | 26 | −272.97171 | −0.023 | 0.0174 |
| VASP | r2scan+rvv10 | 600 | Cu4Te8Cl4 | 27.335 | 18 | −272.97250 | −0.023 | 0.0173 |
| VASP | r2scan+rvv10 (spin) | 500 | Na2Te1 | 31.950 | 8 | −35.13751 |  | 0.0000 |
| VASP | r2scan+rvv10 | 600 | Na2Te1 | 31.648 | 4 | −35.10225 | −0.007 | 0.0000 |
| VASP | r2scan+rvv10 | 600 | Na2Te1 | 31.648 | 16 | −35.14547 | −0.074 | 0.0000 |
